# Thermodynamic integration for F1: TbPrHf2F14

Its self-consistent runs, the preliminary ones and those for corrections included. Energies and band edges depend on the cutoff and k-points, and different programs and functionals share no zero
| Program | Functional | Cutoff (eV) | Cell | Å³/atom | k-points | Energy (eV) | Pressure (GPa) | Largest force (eV/Å) |
| --- | --- | --- | --- | --- | --- | --- | --- | --- |
| VASP | r2scan+rvv10 (4f in the core) | 600 | Pr2Tb2Hf4F28 | 15.407 | 13 | −542.64957 | −0.045 | 0.0163 |
| VASP | r2scan+rvv10 (4f in the core) | 600 | Pr4Tb4Hf8F56 | 15.095 | 3 | −1058.00698 | −2.619 | 5.6366 |
| VASP | r2scan+rvv10 (4f in the core) | 600 | Pr4Tb4Hf8F56 | 15.941 | 3 | −1059.31190 | −1.502 | 7.4624 |
| VASP | r2scan+rvv10 (4f in the core) | 600 | Pr4Tb4Hf8F56 | 17.134 | 6 | −1047.26455 | −1.030 | 7.4637 |
| VASP | r2scan+rvv10 (4f in the core) | 600 | Pr4Tb4Hf8F56 | 15.449 | 3 | −1080.92491 | −1.194 | 2.4457 |
| VASP | r2scan+rvv10 (4f in the core) | 600 | Pr4Tb4Hf8F56 | 19.228 | 3 | −1038.15209 | −0.253 | 14.4421 |
| VASP | r2scan+rvv10 (4f in the core) | 600 | Pr4Tb4Hf8F56 | 17.674 | 3 | −1049.26996 | −1.396 | 6.9354 |
| VASP | r2scan+rvv10 (4f in the core) | 600 | Pr4Tb4Hf8F56 | 15.657 | 6 | −1058.27561 | −3.391 | 8.0406 |
| VASP | r2scan+rvv10 (4f in the core) | 600 | Pr4Tb4Hf8F56 | 15.697 | 3 | −1073.58938 | 0.214 | 7.3451 |
| VASP | r2scan+rvv10 (4f in the core) | 600 | Pr4Tb4Hf8F56 | 16.151 | 3 | −1044.50687 | −0.686 | 9.9829 |
| VASP | r2scan+rvv10 (4f in the core) | 600 | Pr4Tb4Hf8F56 | 15.943 | 3 | −1075.37128 | −2.441 | 3.4922 |
| VASP | r2scan+rvv10 (4f in the core) | 600 | Pr4Tb4Hf8F56 | 15.886 | 6 | −1080.50550 | −1.869 | 3.5245 |
| VASP | r2scan+rvv10 (4f in the core) | 600 | Pr4Tb4Hf8F56 | 15.467 | 3 | −1075.21288 | 0.189 | 4.6198 |
| VASP | r2scan+rvv10 (4f in the core) | 600 | Pr4Tb4Hf8F56 | 16.514 | 3 | −1039.10905 | −3.208 | 7.0280 |
